# Charges and bonding: NaZn2AsSe, polymorph F3-6

Calculated with VASP (r²SCAN+rVV10, r²SCAN and HSE06).

The nominal charges in NaZn2AsSe are Na +1, Zn +2, As -3 and Se -2.

Charges and bonding of NaZn2AsSe in polymorph F3-6
Structure: F3-6 (Cm), 20 atoms
Method: Bader basins of the density in r²SCAN with rVV10, by critic2

Bader charges (e) and basin volumes (Å³), as each element's mean (± is the change with lighter settings and to HSE06, and at least 0.01)
Na: +0.85 ± 0.01, nominal charge +1, volume 9.5, sites from +0.84 to +0.85
Zn: +0.61 ± 0.03, nominal charge +2, volume 15.8, sites from +0.47 to +0.73
As: -1.02 ± 0.04, nominal charge -3, volume 29.8, sites from -1.03 to -1.00
Se: -1.06 ± 0.02, nominal charge -2, volume 34.7, sites from -1.07 to -1.05
Nominal charges are assumed with the formula, for every polymorph alike, and need not be this structure's oxidation states

Hirshfeld charges (e), as each element's mean
Na +0.14, Zn +0.19, As -0.23, Se -0.28

Least density on the line between neighbours (e/Å³), as a mean, with their mean distance and the ELF there
Zn–As: 0.46 at 2.40 Å, ELF 0.44
Zn–Se: 0.36 at 2.55 Å, ELF 0.30
Na–Se: 0.07 at 3.02 Å, ELF 0.02
Na–As: 0.07 at 3.08 Å, ELF 0.03
Na–Zn: 0.05 at 3.25 Å, ELF 0.02

Range of the smooth density's electrostatic energy at the nuclei, among each element's sites (eV; not core levels: no exchange, correlation or one-centre terms)
Na 0.53, Zn 0.49, As 0.47, Se 0.01

Wall time and hardware
Rough PBE steps, only to start the orbitals (for the charges), in VASP at 600 eV, 20 atoms of F3-6 (Cm), 25 k-points, 122 bands: 151 s on 16 CPU cores (AMD EPYC)
r²SCAN+rVV10, self-consistent (for the charges), in VASP at 600 eV, 20 atoms of F3-6 (Cm), 25 k-points, 122 bands: 335 s on 16 CPU cores (AMD EPYC)
r²SCAN+rVV10, ELF of converged orbitals (for the charges), in VASP at 600 eV, 20 atoms of F3-6 (Cm), 25 k-points, 124 bands: 11 s on 16 CPU cores (AMD EPYC)
Rough PBE steps, only to start the orbitals (for the charges' error bars), in VASP at 500 eV, 20 atoms of F3-6 (Cm), 10 k-points, 125 bands: 21 s on 60 CPU cores (Intel(R) Xeon(R) Processor)
r²SCAN, self-consistent (for the charges' error bars), in VASP at 500 eV, 20 atoms of F3-6 (Cm), 10 k-points, 125 bands: 44 s on 60 CPU cores (Intel(R) Xeon(R) Processor)
HSE06, self-consistent from converged r²SCAN orbitals (for the charges' error bars), in VASP at 500 eV, 20 atoms of F3-6 (Cm), 10 k-points, 120 bands: 1613 s on 60 CPU cores (Intel(R) Xeon(R) Processor)
Bader basins in critic2, 20 atoms of F3-6 (Cm), grid 72×72×500: 8.2 s with 16 CPU threads (AMD EPYC)
Hirshfeld charges in critic2, 20 atoms of F3-6 (Cm), grid 72×72×500: 22.8 s with 16 CPU threads (AMD EPYC)
